# A search under pressure: K7Na7Tl7Ag7Hg8O18

DFT here is VASP in r²SCAN+rVV10.

Ag5Hg8 at 2 GPa, as DFT relaxed it:
I23; a 10.056, b 10.056, c 10.056, α 90.0, β 90.0, γ 90.0
Ag 8c 0.670 0.330 0.330
Ag 12d 0.000 0.644 0.000
Hg 24f 0.466 0.210 0.157
Hg 8c 0.385 0.385 0.385
Ag has 11 or 12 neighbours at 2.86–3.19 Å; Hg has 11 or 12 neighbours at 2.86–3.27 Å.

VASP's OSZICAR for Ag5Hg8 at 2 GPa, and the stress from its OUTCAR, to which the script adds a correction for the finite basis (the Pulay stress):
       N       E                     dE             d eps       ncg     rms          rms(c)
DAV:   1    -0.966085541718E+03   -0.96609E+03   -0.66164E+00  8440   0.157E+01    0.530E+00
DAV:   2    -0.966013411946E+03    0.72130E-01   -0.69991E-01 10416   0.462E+00    0.232E+00
DAV:   3    -0.966003876542E+03    0.95354E-02   -0.10242E-01 10032   0.128E+00    0.868E-01
DAV:   4    -0.966002790908E+03    0.10856E-02   -0.51177E-03  8352   0.546E-01    0.400E-01
DAV:   5    -0.966002515484E+03    0.27542E-03   -0.14144E-03  9072   0.227E-01    0.152E-01
DAV:   6    -0.966002402692E+03    0.11279E-03   -0.34803E-04  9632   0.993E-02    0.610E-02
DAV:   7    -0.966002421744E+03   -0.19052E-04   -0.18278E-05  4464   0.266E-02    0.415E-02
DAV:   8    -0.966002445249E+03   -0.23505E-04   -0.14325E-05  3960   0.219E-02    0.467E-03
DAV:   9    -0.966002451994E+03   -0.67445E-05   -0.63437E-06  3608   0.165E-02
   1 F= -.96600245E+03 E0= -.96598861E+03  d E =-.276931E-01
  in kB      16.01396    16.01396    16.01396    -0.00000    -0.00000    -0.00000
  external pressure =       16.01 kB  Pullay stress =        0.00 kB

Ag5Hg3 at 2 GPa, as DFT relaxed it:
I-4m2; a 4.151, b 4.151, c 16.848, α 90.0, β 90.0, γ 90.0
Ag 2d 0.500 0.000 0.250
Ag 4e 0.000 0.000 0.122
Ag 4f 0.500 0.000 0.001
Hg 4e 0.000 0.000 0.379
Hg 2c 0.000 0.500 0.250
Ag has 12 neighbours at 2.91–3.00 Å; Hg has 12 neighbours at 2.91–3.00 Å.

VASP's OSZICAR for Ag5Hg3 at 2 GPa, and the stress from its OUTCAR, to which the script adds a correction for the finite basis (the Pulay stress):
       N       E                     dE             d eps       ncg     rms          rms(c)
DAV:   1    -0.239924118802E+03   -0.23992E+03   -0.29800E+00 12120   0.170E+01    0.293E+00
DAV:   2    -0.239778066814E+03    0.14605E+00   -0.68890E-01 14224   0.114E+01    0.125E+00
DAV:   3    -0.239782571458E+03   -0.45046E-02   -0.60159E-02 13168   0.203E+00    0.753E-01
DAV:   4    -0.239781218857E+03    0.13526E-02   -0.50026E-03 12784   0.104E+00    0.264E-01
DAV:   5    -0.239780818515E+03    0.40034E-03   -0.11135E-03 13536   0.425E-01    0.750E-02
DAV:   6    -0.239780831133E+03   -0.12618E-04   -0.15872E-04 14408   0.110E-01    0.469E-02
DAV:   7    -0.239780835485E+03   -0.43527E-05   -0.11735E-05  9032   0.415E-02    0.192E-02
DAV:   8    -0.239780850261E+03   -0.14775E-04   -0.41144E-06  6416   0.233E-02    0.571E-03
DAV:   9    -0.239780852262E+03   -0.20014E-05   -0.17881E-06  5560   0.171E-02
   1 F= -.23978085E+03 E0= -.23977546E+03  d E =-.107750E-01
  in kB      15.38361    15.38361    11.31709     0.00000     0.00000    -0.00000
  external pressure =       14.03 kB  Pullay stress =        0.00 kB

KTlO2 at 2 GPa, as DFT relaxed it:
R-3m; a 3.414, b 3.414, c 18.026, α 90.0, β 90.0, γ 120.0
K 3b 0.667 0.333 0.833
Tl 3a 0.000 0.000 0.000
O 6c 0.333 0.667 0.934
K has 6 O at 2.67 Å; Tl has 6 O at 2.31 Å.

VASP's OSZICAR for KTlO2 at 2 GPa, and the stress from its OUTCAR, to which the script adds a correction for the finite basis (the Pulay stress):
       N       E                     dE             d eps       ncg     rms          rms(c)
DAV:   1    -0.772614075274E+02   -0.77261E+02   -0.73318E-01  4376   0.130E+01    0.116E+00
DAV:   2    -0.772609695997E+02    0.43793E-03   -0.61040E-02  6056   0.318E+00    0.523E-01
DAV:   3    -0.772606810500E+02    0.28855E-03   -0.36479E-03  5384   0.114E+00    0.257E-01
DAV:   4    -0.772608237193E+02   -0.14267E-03   -0.69472E-04  6104   0.365E-01    0.128E-01
DAV:   5    -0.772608088401E+02    0.14879E-04   -0.95766E-05  5240   0.205E-01    0.288E-02
DAV:   6    -0.772608089847E+02   -0.14460E-06   -0.77719E-06  5840   0.356E-02
   1 F= -.77260809E+02 E0= -.77260809E+02  d E =-.110514E-12
  in kB      20.04461    20.04461    18.71728    -0.00000     0.00000     0.00000
  external pressure =       19.60 kB  Pullay stress =        0.00 kB

NaTlO2 at 2 GPa, as DFT relaxed it:
R-3m; a 3.338, b 3.338, c 16.097, α 90.0, β 90.0, γ 120.0
Na 3b 0.333 0.667 0.167
Tl 3a 0.000 0.000 0.000
O 6c 0.000 0.000 0.256
Na has 6 O at 2.41 Å; Tl has 6 O at 2.29 Å.

VASP's OSZICAR for NaTlO2 at 2 GPa, and the stress from its OUTCAR, to which the script adds a correction for the finite basis (the Pulay stress):
       N       E                     dE             d eps       ncg     rms          rms(c)
DAV:   1    -0.725071721155E+02   -0.72507E+02   -0.41160E-01  8648   0.927E+00    0.875E-01
DAV:   2    -0.724921590089E+02    0.15013E-01   -0.55160E-02 10208   0.329E+00    0.297E-01
DAV:   3    -0.724915895917E+02    0.56942E-03   -0.39907E-03  9104   0.114E+00    0.157E-01
DAV:   4    -0.724914362498E+02    0.15334E-03   -0.74708E-04  9680   0.508E-01    0.450E-02
DAV:   5    -0.724913528468E+02    0.83403E-04   -0.87898E-05  9560   0.143E-01    0.112E-02
DAV:   6    -0.724913247697E+02    0.28077E-04   -0.70947E-06  9384   0.386E-02    0.417E-03
DAV:   7    -0.724913224277E+02    0.23420E-05   -0.27686E-07  5136   0.835E-03    0.104E-03
DAV:   8    -0.724913219685E+02    0.45913E-06   -0.18122E-07  5104   0.460E-03
   1 F= -.72491322E+02 E0= -.72491322E+02  d E =-.486723E-30
  in kB      18.84741    18.84741    17.61861     0.00000     0.00000     0.00000
  external pressure =       18.44 kB  Pullay stress =        0.00 kB

K2HgO2 at 2 GPa, as DFT relaxed it:
I4/mmm; a 3.769, b 3.769, c 13.821, α 90.0, β 90.0, γ 90.0
K 4e 0.000 0.000 0.671
Hg 2a 0.000 0.000 0.000
O 4e 0.000 0.000 0.858
K has 5 O at 2.59–2.69 Å; Hg has 2 O at 1.96 Å.

VASP's OSZICAR for K2HgO2 at 2 GPa, and the stress from its OUTCAR, to which the script adds a correction for the finite basis (the Pulay stress):
       N       E                     dE             d eps       ncg     rms          rms(c)
DAV:   1    -0.826974047828E+02   -0.82697E+02   -0.80046E-01  3984   0.984E+00    0.238E+00
DAV:   2    -0.826560549903E+02    0.41350E-01   -0.11540E-01  5840   0.477E+00    0.115E+00
DAV:   3    -0.826557446942E+02    0.31030E-03   -0.11427E-02  4744   0.109E+00    0.102E+00
DAV:   4    -0.826554459758E+02    0.29872E-03   -0.26981E-03  4856   0.482E-01    0.233E-01
DAV:   5    -0.826554063569E+02    0.39619E-04   -0.30522E-04  5448   0.234E-01    0.146E-01
DAV:   6    -0.826554084567E+02   -0.20998E-05   -0.44150E-05  4528   0.615E-02    0.117E-01
DAV:   7    -0.826554099466E+02   -0.14898E-05   -0.19847E-05  4448   0.423E-02    0.131E-02
DAV:   8    -0.826554114085E+02   -0.14620E-05   -0.12310E-06  3312   0.126E-02
   1 F= -.82655411E+02 E0= -.82655411E+02  d E =-.128704-104
  in kB      18.91785    18.91785    19.59786     0.00000     0.00000     0.00000
  external pressure =       19.14 kB  Pullay stress =        0.00 kB

K2Na3TlO4 at 2 GPa, as DFT relaxed it:
Pnnm; a 9.021, b 9.296, c 7.612, α 90.0, β 90.0, γ 90.0
K 4e 0.000 0.000 0.745
K 4g 0.760 0.752 0.000
Na 8h 0.014 0.654 0.752
Na 4g 0.740 0.916 0.500
Tl 4g 0.228 0.382 0.500
O 4g 0.545 0.280 0.000
O 8h 0.302 0.988 0.754
O 4g 0.944 0.221 0.000
K has 6 O at 2.68–3.11 Å; Na has 4 O at 2.16–2.46 Å; Tl has 4 O at 2.13–2.23 Å.

VASP's OSZICAR for K2Na3TlO4 at 2 GPa, and the stress from its OUTCAR, to which the script adds a correction for the finite basis (the Pulay stress):
       N       E                     dE             d eps       ncg     rms          rms(c)
DAV:   1    -0.461861920777E+03   -0.46186E+03   -0.64855E+00  4120   0.139E+01    0.388E+00
DAV:   2    -0.461735037335E+03    0.12688E+00   -0.63640E-01  5520   0.495E+00    0.133E+00
DAV:   3    -0.461729873099E+03    0.51642E-02   -0.68121E-02  5320   0.135E+00    0.804E-01
DAV:   4    -0.461726940595E+03    0.29325E-02   -0.13985E-02  5344   0.820E-01    0.369E-01
DAV:   5    -0.461725465220E+03    0.14754E-02   -0.40482E-03  5720   0.343E-01    0.184E-01
DAV:   6    -0.461725342512E+03    0.12271E-03   -0.69111E-04  5136   0.118E-01    0.103E-01
DAV:   7    -0.461725156960E+03    0.18555E-03   -0.39959E-04  4288   0.107E-01    0.273E-02
DAV:   8    -0.461725156710E+03    0.24982E-06   -0.44216E-05  3128   0.399E-02
   1 F= -.46172516E+03 E0= -.46172516E+03  d E =-.125455E-92
  in kB      19.67333    19.69840    20.43587     0.00000     0.00000     0.00000
  external pressure =       19.94 kB  Pullay stress =        0.00 kB
